# Phonons of Cs3CoH6 in DFT: Cs16ScGaFeCoH28

Calculated with VASP (r²SCAN+rVV10) and phonopy.

## The displacements

| Run | Atom | Displacement (Å) | Energy above the undisplaced cell (meV) | Restoring force over displacement (eV/Å²) | Electronic steps |
| --- | --- | --- | --- | --- | --- |
| 1 | H 1 | 0.0000 0.0141 0.0141 | 1.35 | 5.713 | 12 |
| 2 | Co 49 | 0.0000 0.0141 0.0141 | 4.85 | 24.322 | 14 |
| 3 | Cs 57 | 0.0000 0.0141 0.0141 | 0.42 | 2.036 | 13 |
| 4 | Cs 73 | 0.0000 0.0141 0.0141 | 0.50 | 2.479 | 12 |
| 5 | H 1 | 0.0000 −0.0141 −0.0141 | 0.99 | 5.925 | 13 |
| 6 | Co 49 | 0.0000 −0.0141 −0.0141 | 4.85 | 24.175 | 13 |
| 7 | Cs 57 | 0.0000 −0.0141 −0.0141 | 0.42 | 2.110 | 14 |
| 8 | Cs 73 | 0.0000 −0.0141 −0.0141 | 0.50 | 2.473 | 14 |

## The run that the report quotes

```
DAV:   8    -0.928845391947E+03   -0.25740E-03   -0.38120E-03   984   0.956E-01    0.183E-01
DAV:   9    -0.928845336743E+03    0.55203E-04   -0.76532E-04   832   0.448E-01    0.117E-01
DAV:  10    -0.928845197789E+03    0.13895E-03   -0.29778E-04   808   0.170E-01    0.587E-02
DAV:  11    -0.928845167750E+03    0.30039E-04   -0.90256E-05   656   0.114E-01    0.308E-02
DAV:  12    -0.928845155548E+03    0.12203E-04   -0.42775E-05   696   0.748E-02    0.637E-03
DAV:  13    -0.928845159784E+03   -0.42365E-05   -0.65283E-06   552   0.296E-02    0.478E-03
DAV:  14    -0.928845160332E+03   -0.54751E-06   -0.13613E-06   488   0.228E-02
   1 F= -.92884516E+03 E0= -.92884516E+03  d E =-.359635E-50
```

```
  FREE ENERGIE OF THE ION-ELECTRON SYSTEM (eV)
  ---------------------------------------------------
  free  energy   TOTEN  =      -928.84516033 eV

  energy  without entropy=     -928.84516033  energy(sigma->0) =     -928.84516033
 POSITION                                       TOTAL-FORCE (eV/Angst)
 -----------------------------------------------------------------------------------
      4.42161      5.98397      4.42161        -0.000000      0.103192      0.027243
      4.42161     10.40558      8.84322        -0.000000     -0.012356      0.000143
      8.84322      5.98397      8.84322         0.000140     -0.012926      0.000147
      8.84322     10.40558     13.26484        -0.000093     -0.012352     -0.000062
      8.84322     10.40558      4.42161         0.000093     -0.012352     -0.000062
      8.84322     14.82719      8.84322        -0.000140     -0.012926      0.000147
     13.26484     10.40558      8.84322        -0.000000     -0.012248     -0.000051
     13.26484     14.82719     13.26484        -0.000000     -0.013632      0.000047
      4.42161      4.42161      5.98397         0.000000      0.027243      0.103192
      4.42161      8.84322     10.40558        -0.000000      0.000143     -0.012356
      8.84322      4.42161     10.40558         0.000093     -0.000062     -0.012352
      8.84322      8.84322     14.82719        -0.000140      0.000147     -0.012926
      8.84322      8.84322      5.98397         0.000140      0.000147     -0.012926
      8.84322     13.26484     10.40558        -0.000093     -0.000062     -0.012352
     13.26484      8.84322     10.40558        -0.000000     -0.000051     -0.012248
     13.26484     13.26484     14.82719        -0.000000      0.000047     -0.013632
      4.42161      4.42161      2.85925         0.000000      0.028180      0.119998
      4.42161      8.84322      7.28087        -0.000000      0.000126      0.013121
      8.84322      4.42161      7.28087         0.000089     -0.000075      0.013140
      8.84322      8.84322     11.70248        -0.000121      0.000129      0.012577
      8.84322      8.84322      2.85925         0.000121      0.000129      0.012577
      8.84322     13.26484      7.28087        -0.000089     -0.000075      0.013140
     13.26484      8.84322      7.28087        -0.000000     -0.000043      0.013054
     13.26484     13.26484     11.70248        -0.000000      0.000017      0.011767
      2.85925      4.42161      4.42161         0.013691      0.027765      0.027765
      2.85925      8.84322      8.84322         0.012719      0.000267      0.000267
      7.28087      4.42161      8.84322         0.012729     -0.000071      0.000039
      7.28087      8.84322     13.26484         0.012747      0.000051     -0.000067
      7.28087      8.84322      4.42161         0.012729      0.000039     -0.000071
      7.28087     13.26484      8.84322         0.012747     -0.000067      0.000051
     11.70248      8.84322      8.84322         0.012636      0.000009      0.000009
     11.70248     13.26484     13.26484         0.012691      0.000035      0.000035
      5.98397      4.42161      4.42161        -0.013691      0.027765      0.027765
      5.98397      8.84322      8.84322        -0.012719      0.000267      0.000267
     10.40558      4.42161      8.84322        -0.012747     -0.000067      0.000051
     10.40558      8.84322     13.26484        -0.012729      0.000039     -0.000071
     10.40558      8.84322      4.42161        -0.012747      0.000051     -0.000067
     10.40558     13.26484      8.84322        -0.012729     -0.000071      0.000039
     14.82719      8.84322      8.84322        -0.012636      0.000009      0.000009
     14.82719     13.26484     13.26484        -0.012691      0.000035      0.000035
      4.42161      2.85925      4.42161         0.000000      0.119998      0.028180
      4.42161      7.28087      8.84322        -0.000000      0.013121      0.000126
      8.84322      2.85925      8.84322         0.000121      0.012577      0.000129
      8.84322      7.28087     13.26484        -0.000089      0.013140     -0.000075
      8.84322      7.28087      4.42161         0.000089      0.013140     -0.000075
      8.84322     11.70248      8.84322        -0.000121      0.012577      0.000129
     13.26484      7.28087      8.84322        -0.000000      0.013054     -0.000043
     13.26484     11.70248     13.26484        -0.000000      0.011767      0.000017
      4.42161      4.43575      4.43575        -0.000000     -0.343967     -0.343967
      4.42161      8.84322      8.84322        -0.000000      0.001792      0.001792
      8.84322      4.42161      8.84322         0.000826     -0.000736      0.000789
      8.84322      8.84322     13.26484        -0.000826      0.000789     -0.000736
      8.84322      8.84322      4.42161         0.000826      0.000789     -0.000736
      8.84322     13.26484      8.84322        -0.000826     -0.000736      0.000789
     13.26484      8.84322      8.84322        -0.000000     -0.000300     -0.000300
     13.26484     13.26484     13.26484        -0.000000      0.000664      0.000664
      2.21081      2.21081      2.21081         0.002492      0.002087      0.002087
      2.21081      6.63242      6.63242        -0.003280      0.003153      0.003153
      6.63242      2.21081      6.63242         0.000393     -0.000567      0.000137
      6.63242      6.63242     11.05403         0.000526      0.000570     -0.000754
      6.63242      6.63242      2.21081         0.000393      0.000137     -0.000567
      6.63242     11.05403      6.63242         0.000526     -0.000754      0.000570
     11.05403      6.63242      6.63242        -0.000628      0.000669      0.000669
     11.05403     11.05403     11.05403        -0.000645     -0.000580     -0.000580
      6.63242      6.63242      6.63242         0.003280      0.003153      0.003153
      6.63242     11.05403     11.05403        -0.002492      0.002087      0.002087
     11.05403      6.63242     11.05403        -0.000393      0.000137     -0.000567
     11.05403     11.05403     15.47564        -0.000526     -0.000754      0.000570
     11.05403     11.05403      6.63242        -0.000393     -0.000567      0.000137
     11.05403     15.47564     11.05403        -0.000526      0.000570     -0.000754
     15.47564     11.05403     11.05403         0.000645     -0.000580     -0.000580
     15.47564     15.47564     15.47564         0.000628      0.000669      0.000669
      8.84322      8.84322      8.84322         0.000265     -0.000735     -0.000735
      8.84322      4.42161      4.42161        -0.000095      0.000988      0.000988
      4.42161      8.84322      4.42161        -0.000000     -0.003148      0.000779
      4.42161      4.42161      0.00000        -0.000000      0.001190     -0.002817
      4.42161      4.42161      8.84322        -0.000000      0.000779     -0.003148
      4.42161      0.00000      4.42161        -0.000000     -0.002817      0.001190
      0.00000      4.42161      4.42161         0.000095      0.000988      0.000988
      0.00000      0.00000      0.00000        -0.000265     -0.000735     -0.000735
 -----------------------------------------------------------------------------------
    total drift:                                0.000000      0.000135      0.000135
```

## Frequencies at the wave vectors that the supercell holds, in THz

(0.500, 0.000, 0.500): 1.20 1.20 1.64 1.69 1.69 2.17 2.26 2.26 2.30 3.69 3.69 4.41 11.33 11.33 11.41 21.76 21.76 21.77 23.06 23.06 23.14 25.78 25.78 25.96 44.80 44.80 45.70 52.47 52.74 53.23

(0.000, 0.500, 0.000): 1.27 1.27 1.50 1.69 1.69 1.89 2.43 2.43 2.57 3.83 3.83 4.79 10.97 11.26 11.26 21.72 21.78 21.78 23.10 23.10 23.27 25.55 25.55 25.73 45.82 45.82 48.44 52.20 52.20 52.85

Further known sources of error: the phonons' missing dipole–dipole term; the cutoff or the Fourier grid.
